# Phonons of VCl3 in DFT: TaTi4NbVPS16Cl4

Calculated with VASP (r²SCAN+rVV10) and phonopy.

## The displacements

| Run | Atom | Displacement (Å) | Energy above the undisplaced cell (meV) | Restoring force over displacement (eV/Å²) | Electronic steps |
| --- | --- | --- | --- | --- | --- |
| 1 | Cl 1 | 0.0056 0.0160 −0.0106 | 0.55 | 2.557 | 33 |
| 2 | Cl 1 | 0.0167 0.0032 0.0106 | 1.51 | 7.804 | 36 |
| 3 | Cl 1 | 0.0111 −0.0128 −0.0106 | 1.46 | 6.977 | 31 |
| 4 | V 43 | 0.0056 0.0160 −0.0106 | 2.23 | 11.000 | 34 |
| 5 | Cl 1 | −0.0056 −0.0160 0.0106 | 0.51 | 2.546 | 36 |
| 6 | Cl 1 | −0.0167 −0.0032 −0.0106 | 1.55 | 7.344 | 33 |
| 7 | Cl 1 | −0.0111 0.0128 0.0106 | 1.44 | 7.381 | 34 |
| 8 | V 43 | −0.0056 −0.0160 0.0106 | 2.21 | 10.981 | 31 |

## The run that the report quotes

```
DAV:  28    -0.556522729131E+03   -0.14617E-04   -0.30233E-05 10992   0.348E-02    0.197E-02
DAV:  29    -0.556522734303E+03   -0.51726E-05   -0.18706E-05 11112   0.286E-02    0.161E-02
DAV:  30    -0.556522734086E+03    0.21752E-06   -0.17513E-05  8528   0.299E-02    0.124E-02
DAV:  31    -0.556522736657E+03   -0.25709E-05   -0.19123E-05  9808   0.280E-02    0.932E-03
DAV:  32    -0.556522740078E+03   -0.34208E-05   -0.26281E-05 10160   0.315E-02    0.846E-03
DAV:  33    -0.556522743891E+03   -0.38138E-05   -0.27056E-05 11296   0.246E-02    0.740E-03
DAV:  34    -0.556522745164E+03   -0.12727E-05   -0.34515E-06  7560   0.162E-02
   1 F= -.55652275E+03 E0= -.55652275E+03  d E =-.119086E-26  mag=    28.0000
```

```
  FREE ENERGIE OF THE ION-ELECTRON SYSTEM (eV)
  ---------------------------------------------------
  free  energy   TOTEN  =      -556.52274516 eV

  energy  without entropy=     -556.52274516  energy(sigma->0) =     -556.52274516
 POSITION                                       TOTAL-FORCE (eV/Angst)
 -----------------------------------------------------------------------------------
      1.03870      1.80293     -1.34565         0.002863     -0.004833     -0.000211
     13.04492      1.80293     -1.34565        -0.006267      0.017571     -0.002884
     10.04337      7.00177     -1.34565         0.001329      0.001712      0.003550
     10.04337     -3.39592     -1.34565         0.000182      0.000355      0.002787
     10.04337      0.06998     -7.07690         0.000437      0.004934      0.000658
      7.04181      5.26882     -7.07690         0.001467      0.001335      0.003449
      7.04181      1.80293     -1.34565         0.000680      0.000969      0.003839
      7.04514      1.66489     -7.07690         0.011503      0.060024     -0.063164
     13.04825      8.59669     -1.34565        -0.001806     -0.001771      0.003545
     13.04825     -1.80100     -1.34565         0.002731     -0.004147      0.002523
     10.04670      3.39784     -1.34565         0.001798     -0.001176      0.004166
      7.04514     -1.80100     -1.34565         0.000290     -0.002167      0.003904
      4.04359      3.39784     -1.34565         0.000155     -0.001365      0.002935
     13.04825      1.66489     -7.07690         0.001157     -0.000455      0.002685
     11.08540      5.20077      1.34565         0.002000     -0.000304     -0.003710
     14.08695      3.46782     -4.38561         0.000722     -0.002395     -0.001484
      8.08384      0.00193      1.34565         0.001712     -0.001418     -0.001772
     11.08540     -1.73102     -4.38561         0.000959      0.001303     -0.002967
      5.08229      8.66667     -4.38561         0.000363     -0.001763     -0.002278
      5.08229     -1.73102     -4.38561         0.040263      0.040719     -0.062964
      8.08384      3.46782     -4.38561        -0.002532      0.001117     -0.005141
     10.96419      1.80100      1.34565        -0.000052      0.004503     -0.003214
     13.96574      0.06805     -4.38561        -0.001211      0.001548     -0.003581
     10.96419      5.26690     -4.38561        -0.001430     -0.000622     -0.002846
      4.96108      1.80100      1.34565         0.000136      0.001444     -0.002887
      4.96108      5.26690     -4.38561        -0.000831      0.001337     -0.002443
      4.96108     -5.13079     -4.38561        -0.005130     -0.006772     -0.000756
      7.96263      0.06805     -4.38561         0.005000      0.027553     -0.015890
     16.97063      1.66297     -4.38561        -0.000159      0.000331     -0.001964
     10.96752     -1.80293      1.34565        -0.000874     -0.001164     -0.003861
      7.96596      3.39592      1.34565        -0.001240     -0.000688     -0.001956
     10.96752      1.66297     -4.38561        -0.004833     -0.000988     -0.007009
      7.96596     -3.53587     -4.38561         0.002189     -0.001747     -0.003927
      4.96441      1.66297     -4.38561         0.008931      0.012016      0.003462
      7.96596      6.86182     -4.38561        -0.000820     -0.001477     -0.003256
      6.92393     -1.73488     -7.07690         0.006329      0.023986      0.005347
     12.92704      5.19692     -1.34565         0.001441      0.002120      0.002081
     12.92704     -5.20077     -1.34565        -0.000786     -0.000441      0.002557
      9.92549     -0.00193     -1.34565        -0.000970      0.000800      0.003704
      9.92549      3.46397     -7.07690        -0.004097     -0.006718      0.002245
      3.92238     -0.00193     -1.34565        -0.001538     -0.001096      0.003659
      6.92393      5.19692     -1.34565        -0.001593      0.000615      0.002572
      6.00866      0.01603     -5.74234        -0.066217     -0.185751      0.101212
     12.00622      6.93180     -0.00049         0.000194      0.002584      0.000958
     12.00622     -3.46590     -0.00049         0.006178      0.003266      0.002128
      9.00466      1.73295     -0.00049         0.000340     -0.000690      0.003391
      9.00466      5.19885     -5.73174        -0.001677      0.006495      0.001365
      3.00155      1.73295     -0.00049        -0.006398      0.001995      0.001233
     12.00622      0.00000     -5.73174         0.005284     -0.003779      0.001901
     12.00622      3.46590      0.00049        -0.010896     -0.006090     -0.005665
     15.00778      1.73295     -5.73076        -0.000277      0.001865     -0.003736
      9.00467     -1.73295      0.00049         0.000956     -0.001013     -0.000985
      6.00311      3.46590      0.00049        -0.000711     -0.001896     -0.000324
      6.00311      6.93179     -5.73076        -0.001019      0.002525     -0.002941
      6.00311     -3.46590     -5.73076        -0.018436      0.029318      0.017388
      9.00467      1.73295     -5.73076         0.034213     -0.011613      0.024572
 -----------------------------------------------------------------------------------
    total drift:                               -0.000102     -0.000615      0.000287
```

## Frequencies at the wave vectors that the supercell holds, in THz

(0.143, −0.286, 0.143): 1.59 1.86 2.59 2.85 3.26 3.44 3.48 4.11 4.44 4.85 5.14 5.25 5.37 6.36 7.06 7.76 7.79 8.51 8.63 8.65 9.20 9.97 10.36 10.72

Further known sources of error: the phonons' missing dipole–dipole term.
